# A search for the first reaction for S15: GeRh8Au3

Its self-consistent runs, the preliminary ones and those for corrections included. Energies and band edges depend on the program, functional, cutoff and k-points. Identical rows are listed once. VASP's pressures are less well converged than its energies
| Program | Functional | Cutoff (eV) | Cell | Å³/atom | k-points | Energy (eV) | Pressure (GPa) | Largest force (eV/Å) |
| --- | --- | --- | --- | --- | --- | --- | --- | --- |
| VASP | r2scan+rvv10 (spin) | 500 | Ge4Rh8 | 13.940 | 12 | −243.11786 |  | 0.0621 |
| VASP | r2scan+rvv10 | 600 | Ge4Rh8 | 13.788 | 16 | −243.17480 | 0.119 | 0.0138 |
| VASP | r2scan+rvv10 (spin) | 500 | Ge4Rh8 | 13.788 | 36 | −243.09389 |  | 0.0559 |
| VASP | r2scan+rvv10 | 500 | Ge4Rh8 | 13.788 | 36 | −243.09363 |  | 0.0565 |
| VASP | r2scan+rvv10 | 600 | Ge4Rh8 | 13.788 | 60 | −243.18850 | 0.081 | 0.0554 |
| VASP | r2scan+rvv10 (spin) | 500 | Ca10F5 | 28.522 | 6 | −161.09037 |  | 0.1512 |
| VASP | r2scan+rvv10 (spin) | 600 | Ca10F5 | 28.141 | 13 | −161.16104 | 0.009 | 0.0232 |
| VASP | r2scan+rvv10 | 500 | Ca10F5 | 28.141 | 21 | −160.84778 |  | 0.0899 |
| VASP | r2scan+rvv10 (spin) | 500 | Ca10F5 | 28.141 | 21 | −161.13148 |  | 0.0374 |
| VASP | r2scan+rvv10 (spin) | 600 | Ca10F5 | 28.141 | 36 | −161.15331 | −0.012 | 0.0391 |
| VASP | r2scan+rvv10 (spin) | 500 | Ca2F6 | 11.819 | 18 | −65.28829 |  | 0.0969 |
| VASP | r2scan+rvv10 (spin) | 600 | Ca2F6 | 11.754 | 32 | −65.27925 | −0.020 | 0.0066 |
| VASP | r2scan+rvv10 | 500 | Ca2F6 | 11.754 | 48 | −65.31796 |  | 0.0132 |
| VASP | r2scan+rvv10 (spin) | 500 | Ca2F6 | 11.754 | 48 | −65.28390 |  | 0.0110 |
| VASP | r2scan+rvv10 (spin) | 500 | Ca2F6 | 11.754 | 48 | −65.28541 |  | 0.0081 |
| VASP | r2scan+rvv10 (spin) | 500 | Ca2F6 | 11.754 | 48 | −65.31796 |  | 0.0141 |
| VASP | r2scan+rvv10 (spin) | 500 | Ca4F12 | 11.754 | 42 | −130.63603 |  | 0.0121 |
| VASP | r2scan+rvv10 (spin) | 500 | Ca2F6 | 11.754 | 53 | −65.28646 |  | 0.0108 |
| VASP | r2scan+rvv10 (spin) | 500 | Ca4F12 | 11.754 | 28 | −130.64431 |  | 0.0169 |
| VASP | r2scan+rvv10 | 600 | Ca2F6 | 11.754 | 138 | −65.28955 | −0.598 | 0.0094 |
| VASP | r2scan+rvv10 (spin) | 500 | Ca1F2 | 13.533 | 10 | −30.16720 |  | 0.0000 |
| VASP | r2scan+rvv10 | 600 | Ca1F2 | 13.219 | 8 | −30.17696 | 0.033 | 0.0000 |
| VASP | r2scan+rvv10 | 600 | Ca1F2 | 13.219 | 29 | −30.17706 | 0.017 | 0.0000 |
| VASP | r2scan+rvv10 (spin) | 500 | Ca4F8 | 12.305 | 12 | −120.42224 |  | 0.0464 |
| VASP | r2scan+rvv10 | 600 | Ca4F8 | 12.062 | 10 | −120.42164 | −0.067 | 0.0078 |
| VASP | r2scan+rvv10 | 600 | Ca4F8 | 12.062 | 36 | −120.42181 | −0.007 | 0.0057 |
| VASP | r2scan+rvv10 (spin) | 500 | Ca2F4 | 15.940 | 12 | −59.77253 |  | 0.0643 |
| VASP | r2scan+rvv10 | 600 | Ca2F4 | 15.615 | 9 | −59.76114 | 0.026 | 0.0021 |
| VASP | r2scan+rvv10 | 600 | Ca2F4 | 15.615 | 33 | −59.76117 | 0.016 | 0.0021 |
| VASP | r2scan+rvv10 (spin) | 500 | Au12Ca2 | 19.623 | 8 | −621.64945 |  | 0.1726 |
| VASP | r2scan+rvv10 | 600 | Au12Ca2 | 19.130 | 12 | −621.65482 | 0.029 | 0.0055 |
| VASP | r2scan+rvv10 (spin) | 500 | Au12Ca2 | 19.130 | 32 | −621.65341 |  | 0.0663 |
| VASP | r2scan+rvv10 | 500 | Au12Ca2 | 19.130 | 32 | −621.65340 |  | 0.0666 |
| VASP | r2scan+rvv10 | 600 | Au12Ca2 | 19.130 | 57 | −621.69707 | 0.092 | 0.0737 |
| VASP | r2scan+rvv10 | 600 | Au12Ca2 | 19.116 | 57 | −621.73783 | 0.111 | 0.0178 |
| VASP | r2scan+rvv10 (spin) | 500 | Ca1F6Ge1 | 13.878 | 10 | −68.59895 |  | 0.1273 |
| VASP | r2scan+rvv10 | 600 | Ca1F6Ge1 | 13.298 | 6 | −68.59002 | 0.055 | 0.0071 |
| VASP | r2scan+rvv10 | 600 | Ca1F6Ge1 | 13.298 | 40 | −68.59108 | 0.092 | 0.0079 |
